# A swap for S1: Ba2Ge3Br16

Its self-consistent runs, the preliminary ones and those for corrections included. Energies and band edges depend on the cutoff and k-points, and different programs and functionals share no zero. A gap that is reported also takes in k-points off these meshes
| Program | Functional | Cutoff (eV) | Cell | Å³/atom | k-points | Energy (eV) | Band edges on its mesh (eV) | Pressure (GPa) | Largest force (eV/Å) |
| --- | --- | --- | --- | --- | --- | --- | --- | --- | --- |
| Our DFT code | r2scan+rvv10 | 500 | Ba4Ge6Br32 | 35.648 | 5 | −139035.55380 | 1.5654 4.2330 | −0.094 | 0.0550 |
| Our DFT code | r2scan+rvv10 | 500 | Ba4Ge6Br32 | 35.489 | 5 | −139035.55883 | 1.6224 4.2762 | −0.002 | 0.0023 |
| Our DFT code | r2scan+rvv10 | 500 | Ba4Ge6Br32 | 35.489 | 18 | −139035.55918 | 1.6223 4.2762 | −0.002 | 0.0023 |
| Our DFT code | r2scan+rvv10 | 500 | Ge12Ba8Br64 | 35.489 | 3 | −278068.02774 | 2.0129 3.7803 | 0.071 | 0.0102 |
| Our DFT code | r2scan+rvv10 (spin) | 500 | Ge12Ba8Br64 | 35.489 | 3 | −278068.02774 | 2.0129 3.7803 | 0.071 | 0.0101 |
| Our DFT code | r2scan+rvv10 (spin) | 500 | Ge12Ba8Br64 | 35.489 | 3 | −278068.02774 | 2.0129 3.7803 | 0.071 | 0.0102 |
| Our DFT code | r2scan+rvv10 | 500 | Ba8Ge12Br64 | 35.489 | 3 | −278067.74771 | 2.2528 4.1216 | 0.140 | 0.0059 |
| Our DFT code | r2scan+rvv10 (spin) | 500 | Ba8Ge12Br64 | 35.489 | 3 | −278067.74771 | 2.2528 4.1216 | 0.140 | 0.0059 |
| Our DFT code | r2scan+rvv10 | 500 | Ba8Ge12Br64 | 35.489 | 3 | −278067.78850 | 2.1279 3.8731 | 0.076 | 0.0049 |
| Our DFT code | r2scan+rvv10 (spin) | 500 | Ba8Ge12Br64 | 35.489 | 3 | −278067.78850 | 2.1279 3.8731 | 0.076 | 0.0049 |
| Our DFT code | r2scan+rvv10 | 500 | Ba4Ge6Br32 | 35.489 | 10 | −139035.55906 | 1.6223 4.2762 | −0.002 | 0.0022 |
| Our DFT code | r2scan+rvv10 | 500 | Ba4Ge6Br32 | 35.489 | 5 | −139035.55883 | 1.6224 4.2762 |  |  |
| Our DFT code | r2scan+rvv10 | 500 | Ba4Ge6Br32 | 35.489 | 5 | −139035.55890 | 1.6224 4.2762 | −0.002 | 0.0023 |
| Our DFT code | r2scan+rvv10 | 500 | Ge12Ba8Br64 | 35.489 | 5 | −278068.02772 | 2.0128 3.7802 | 0.071 | 0.0101 |
| Our DFT code | r2scan+rvv10 | 500 | Ba8Ge12Br64 | 35.489 | 3 | −278071.11755 | 1.6236 4.2760 | −0.002 | 0.0082 |
